# Inelastic neutron scattering: Y2Si3Se3F30, polymorph S827

The nominal charges in Y2Si3Se3F30 are Y +3, Si +4, Se +4 and F -1.

Inelastic neutron scattering of polymorph S827: peaks of a powder's coherent one-phonon spectrum at 20 K, from the learned potential's phonons, averaged over Q from 2 to 10 1/Å
A peak is a bin, 1.30 meV wide, that stands over three combined standard errors above the dip between it and any higher one. The search starts after the first bin that lies wholly above 0.1 THz, and at most the ten highest are listed. The spectrum is highest at 1.9 meV, with S = 0.4935 ±0.0108, but that bin doesn't pass this test, so the table omits it.
| Energy (meV) | THz | S (fm² per meV and atom) | Standard error of S over ten batches of directions |
| --- | --- | --- | --- |
| 17.5 | 4.24 | 0.0614 | ±0.0007 |
| 24.0 | 5.81 | 0.0402 | ±0.0007 |
| 29.2 | 7.07 | 0.0287 | ±0.0005 |
| 33.1 | 8.01 | 0.0840 | ±0.0005 |
| 42.2 | 10.21 | 0.0278 | ±0.0004 |
| 44.8 | 10.83 | 0.0511 | ±0.0005 |
| 53.9 | 13.03 | 0.0130 | ±0.0003 |
| 89.0 | 21.51 | 0.0114 | ±0.0003 |
| 92.9 | 22.45 | 0.0112 | ±0.0002 |
| 99.3 | 24.02 | 0.0183 | ±0.0001 |

Limits and warnings
The bars cover the sampling alone. Incoherent scattering, absorption, scattering by several phonons and the modes' widths are left out, as is which Q and E an instrument can reach.
For these phonons DFT's structure of S827 was relaxed afresh in the learned potential, which changed it by 5.1% in volume and up to 0.24 Å in an atom's place. The phonons are those of the result, which can differ from the search's structure too.
With the force constants interpolated between the supercell's own wave vectors, S827 has imaginary modes down to 0.33i THz, which are left out of any sum that meets them. At q = (−1/7, 1/7, 1/7) in the conventional cell's reciprocal axes, interpolation gives 0.33i THz, and a supercell that holds that wave vector gives 0.39 THz. So that mode is an artefact of the interpolation. False softness tends to overstate the atoms' thermal motion, and makes other values that hang on the lowest modes less sure.
In S827 62% of the rms force at 300 K isn't harmonic, so its values at that temperature and above are rough.
No separate long-range electric term is added to the phonons, so the splitting of longitudinal from transverse optical modes is missing at Γ and rough near it.

Wall time and hardware
The phonons, the pair distributions and the neutron spectra together, in the learned potential, for S827 (38 atoms in the cell): 57 s on one H100 and 20 CPU cores, both shared with up to five other calculations.
